# Band alignment by G₀W₀ for S251: Ba2Ge3Br16

Its self-consistent runs, the preliminary ones and those for corrections included. Energies and band edges depend on the cutoff and k-points, and different programs and functionals share no zero. A gap that is reported also takes in k-points off these meshes
| Program | Functional | Cutoff (eV) | Cell | Å³/atom | k-points | Energy (eV) | Band edges on its mesh (eV) | Pressure (GPa) | Largest force (eV/Å) |
| --- | --- | --- | --- | --- | --- | --- | --- | --- | --- |
| Our DFT code | r2scan+rvv10 | 500 | Ba2Ge3Br16 | 34.299 | 6 | −69517.54129 | 2.0699 4.4089 | −0.103 | 0.0383 |
| Our DFT code | r2scan+rvv10 | 500 | Ba2Ge3Br16 | 34.299 | 21 | −69517.54216 | 2.0656 4.4089 | −0.104 | 0.0384 |
| Our DFT code | r2scan+rvv10 | 500 | Ba2Ge3Br16 | 34.299 | 6 | −69517.54129 | 2.0699 4.4089 |  |  |
| Our DFT code | r2scan+rvv10 | 500 | Br32Ge6Ba4 | 50.137 | 7 | −139034.50079 | −0.6676 1.7040 | −0.080 | 0.0948 |
| Our DFT code | r2scan+rvv10 | 500 | Ba2Ge3Br16 | 34.299 | 14 | −69517.54173 | 2.0587 4.4089 | −0.104 | 0.0385 |
| Our DFT code | r2scan+rvv10 | 500 | Br16Ge3Ba2 | 65.975 | 5 | −69516.97981 | −2.0660 0.3893 | −0.053 | 0.0845 |
| Our DFT code | r2scan+rvv10 | 500 | Br16Ge3Ba2 | 65.975 | 7 | −69516.98050 | −2.0720 0.3893 | −0.053 | 0.0843 |
| Our DFT code | r2scan+rvv10 | 500 | Ba4Br32Ge6 | 75.563 | 2 | −139032.67667 | −2.5262 −0.1762 | −0.086 | 0.2019 |
| Our DFT code | r2scan+rvv10 | 500 | Ba4Br32Ge6 | 75.563 | 3 | −139032.66683 | −2.5240 −0.1749 | −0.085 | 0.2026 |
| Our DFT code | r2scan+rvv10 | 500 | Ba2Ge3Br16 | 34.299 | 11 | −69517.54206 | 2.0636 4.4089 | −0.104 | 0.0384 |
| Our DFT code | r2scan+rvv10 | 500 | Br32Ba4Ge6 | 49.077 | 7 | −139034.39502 | −0.5425 1.8025 | −0.106 | 0.3725 |
| Our DFT code | r2scan+rvv10 | 500 | Br16Ba2Ge3 | 63.855 | 5 | −69516.91987 | −2.0462 0.4129 | −0.055 | 0.1049 |
| Our DFT code | r2scan+rvv10 | 500 | Br16Ba2Ge3 | 63.855 | 7 | −69516.92064 | −2.0465 0.4130 | −0.055 | 0.1050 |
| Our DFT code | r2scan+rvv10 | 500 | Br32Ba4Ge6 | 79.470 | 2 | −139032.74297 | −2.7340 −0.6920 | −0.086 | 0.1864 |
| Our DFT code | r2scan+rvv10 | 500 | Br32Ba4Ge6 | 79.470 | 3 | −139032.73511 | −2.7322 −0.6899 | −0.085 | 0.1869 |
| Our DFT code | r2scan+rvv10 | 500 | Ba2Ge3Br16 | 34.299 | 11 | −69517.54206 | 2.0630 4.4089 | −0.104 | 0.0384 |
| Our DFT code | r2scan+rvv10 | 500 | Br32Ge6Ba4 | 50.137 | 5 | −139034.52200 | −0.6583 1.7034 | −0.059 | 0.0474 |
| Our DFT code | r2scan+rvv10 | 500 | Br32Ge6Ba4 | 50.137 | 7 | −139034.52336 | −0.6702 1.7034 | −0.059 | 0.0476 |
| Our DFT code | r2scan+rvv10 | 500 | Ba2Ge3Br16 | 34.299 | 6 | −69517.54119 | 2.0699 4.4089 | −0.103 | 0.0383 |
| VASP | r2scan+rvv10 | 600 | Ba2Ge3Br16 | 34.299 | 6 | −328.40607 |  | 0.008 | 0.0396 |
